# A molecule's splitting by DFT for S1: LuGa2W3

Its self-consistent runs, the preliminary ones and those for corrections included. Energies and band edges depend on the cutoff and k-points, and different programs and functionals share no zero. A gap that is reported also takes in k-points off these meshes
| Program | Functional | Cutoff (eV) | Cell | Å³/atom | k-points | Energy (eV) | Band edges on its mesh (eV) | Pressure (GPa) | Largest force (eV/Å) |
| --- | --- | --- | --- | --- | --- | --- | --- | --- | --- |
| Our DFT code | r2scan | 500 | Lu4W12Ga8 | 17.092 | 10 | −214070.13320 |  | 1.721 | 0.1202 |
| Our DFT code | r2scan | 500 | Lu4W12Ga8 | 17.250 | 33 | −214070.21908 |  | −0.003 | 0.0020 |
| Our DFT code | r2scan | 500 | Lu4W12Ga8 | 17.250 | 72 | −214070.20677 |  | −0.009 | 0.0492 |
| Our DFT code | r2scan | 500 | Ga8Lu4W12 | 33.819 | 20 | −214064.66205 |  | −0.105 | 0.4519 |
| Our DFT code | r2scan | 500 | O1C1 | 975.000 | 1 | −818.32681 | −9.3631 −1.5575 | 0.000 | 0.0030 |
| Our DFT code | r2scan | 500 | Ga16Lu8W24C1O1 | 32.466 | 10 | −428948.22599 |  | −0.607 | 0.4782 |
| Our DFT code | r2scan | 500 | Ga16Lu8W24 | 33.819 | 7 | −428129.31450 |  | −0.101 | 0.4528 |
| Our DFT code | r2scan | 500 | Ga16Lu8W24C1O1 | 32.466 | 10 | −428947.84888 |  | −0.719 | 0.4803 |
| Our DFT code | r2scan | 500 | Ga16Lu8W24C1O1 | 32.466 | 10 | −428948.27491 |  | −0.560 | 0.4656 |
| Our DFT code | r2scan | 500 | Ga16Lu8W24C1O1 | 32.466 | 10 | −428948.27677 |  | −0.570 | 0.4655 |
| Our DFT code | r2scan | 500 | Ga16Lu8W24C1O1 | 32.466 | 10 | −428948.34090 |  | −0.467 | 0.6472 |
| Our DFT code | r2scan | 500 | Ga16Lu8W24C1O1 | 32.466 | 10 | −428947.66301 |  | −0.146 | 1.0281 |
| Our DFT code | r2scan | 500 | Ga16Lu8W24C1O1 | 32.466 | 10 | −428947.70435 |  | −0.215 | 0.4529 |
| Our DFT code | r2scan | 500 | Ga16Lu8W24C1O1 | 32.466 | 10 | −428947.83313 |  | −0.423 | 0.4529 |
| Our DFT code | r2scan | 500 | Ga16Lu8W24C1O1 | 32.466 | 10 | −428948.16409 |  | −0.570 | 0.6783 |
| Our DFT code | r2scan | 500 | Ga16Lu8W24C1O1 | 32.466 | 10 | −428948.45648 |  | −0.392 | 0.7722 |
| Our DFT code | r2scan | 500 | Ga16Lu8W24C1O1 | 32.466 | 10 | −428948.52338 |  | −0.203 | 0.4526 |
| Our DFT code | r2scan | 500 | Ga16Lu8W24C1O1 | 32.466 | 10 | −428948.52120 |  | −0.168 | 0.4523 |
| Our DFT code | r2scan | 500 | Ga16Lu8W24C1O1 | 32.466 | 10 | −428948.50379 |  | −0.175 | 0.4516 |
| Our DFT code | r2scan | 500 | Ga16Lu8W24C1O1 | 32.466 | 10 | −428948.47927 |  | −0.183 | 0.4515 |
| Our DFT code | r2scan | 500 | Ga16Lu8W24C1O1 | 32.466 | 10 | −428948.58320 |  | −0.377 | 0.8545 |
| Our DFT code | r2scan | 500 | Ga16Lu8W24C1O1 | 32.466 | 10 | −428948.78334 |  | −0.223 | 0.7441 |
| Our DFT code | r2scan | 500 | Ga16Lu8W24C1O1 | 32.466 | 10 | −428948.78037 |  | −0.300 | 0.4660 |
| Our DFT code | r2scan | 500 | Ga16Lu8W24C1O1 | 32.466 | 10 | −428948.95015 |  | −0.584 | 0.5460 |
| Our DFT code | r2scan | 500 | Ga16Lu8W24C1O1 | 32.466 | 10 | −428949.10505 |  | −0.583 | 0.5889 |
| Our DFT code | r2scan | 500 | Ga16Lu8W24C1O1 | 32.466 | 10 | −428948.49017 |  | −0.174 | 0.4507 |
| Our DFT code | r2scan | 500 | Ga16Lu8W24C1O1 | 32.466 | 7 | −428948.83854 |  | −0.186 | 0.4509 |
| Our DFT code | r2scan | 500 | Ga16Lu8W24C1O1 | 32.466 | 10 | −428948.78393 |  | −0.247 | 0.7394 |
| Our DFT code | r2scan | 500 | Ga16Lu8W24C1O1 | 32.466 | 10 | −428948.62727 |  | −0.250 | 0.4495 |
| Our DFT code | r2scan | 500 | Ga16Lu8W24C1O1 | 32.466 | 10 | −428949.19833 |  | −0.554 | 0.4689 |
| Our DFT code | r2scan | 500 | Ga16Lu8W24C1O1 | 32.466 | 10 | −428949.25848 |  | −0.591 | 0.4640 |
| Our DFT code | r2scan | 500 | Ga16Lu8W24C1O1 | 32.466 | 20 | −428948.27139 |  | −0.563 | 0.4626 |
| Our DFT code | r2scan | 500 | Ga16Lu8W24 | 33.819 | 13 | −428129.32253 |  | −0.104 | 0.4505 |
| Our DFT code | r2scan | 500 | Ga16Lu8W24 | 33.819 | 10 | −428129.31440 |  | −0.115 | 0.4526 |
| Our DFT code | r2scan | 500 | Ga16Lu8W24C1O1 | 32.466 | 20 | −428949.18671 |  | −0.551 | 0.4650 |
| Our DFT code | r2scan | 500 | Ga16Lu8W24 | 33.819 | 10 | −428129.31454 |  | −0.117 | 0.4528 |
| Our DFT code | r2scan | 500 | Ga16Lu8W24C1O1 | 32.466 | 20 | −428949.25788 |  | −0.585 | 0.4604 |
